# The vibrations under pressure: Os5Pd3, polymorph S4

Os5Pd3 is treated as an alloy, with no charges.

Settings, polymorph S4 of Os5Pd3
Our DFT code, 500 eV, 0 K, no spin or spin–orbit coupling; structure and forces: r²SCAN+rVV10
occupations: Gaussian smearing of 0.1 eV; no gap in r²SCAN+rVV10 on the 15×15×1 k-mesh
error bars cover: half the difference between squeezing and stretching; never the functional's error or temperature
not calculated: wave vectors other than Γ, pressures beyond these cells'

Modes at Γ under pressure, polymorph S4 of Os5Pd3: those with the least and the greatest Grüneisen parameter, and the one of highest frequency (one mode can be several of these)
cm⁻¹   symmetry  cm⁻¹ per GPa  Grüneisen
78.9   E         0.99 ± 0.01   3.90
157.7  E         0.49 ± 0.02   0.96
232.8  A1        1.43 ± 0.04   1.91
bulk modulus from these cells: 311.6 GPa
modes that soften by more than their error bar: 0 of 30

Wall time and hardware
Our DFT code, r²SCAN+rVV10, the stress and forces of a strained cell: 16 atoms (P3m1 at rest), 16×16×1 k-points, 500 eV, 7 s (median of 12 runs) on one NVIDIA H100 GPU
Our DFT code, r²SCAN+rVV10, the forces in the squeezed cell: 16 atoms (P3m1 at rest), 15×15×1 k-points, 500 eV, 4 s (median of 33 runs) on one NVIDIA H100 GPU
Our DFT code, r²SCAN+rVV10, the forces in the stretched cell: 16 atoms (P3m1 at rest), 15×15×1 k-points, 500 eV, 4 s (median of 33 runs) on one NVIDIA H100 GPU
